# The study of a defect in HSE06 for S3: RbMgAuBr4

Its self-consistent runs, the preliminary ones and those for corrections included. Energies and band edges depend on the cutoff and k-points, and different programs and functionals share no zero. A gap that is reported also takes in k-points off these meshes
| Program | Functional | Cutoff (eV) | Cell | Å³/atom | k-points | Energy (eV) | Band edges on its mesh (eV) | Pressure (GPa) | Largest force (eV/Å) |
| --- | --- | --- | --- | --- | --- | --- | --- | --- | --- |
| Our DFT code | r2scan+rvv10 | 500 | Rb4Mg4Au4Br16 | 29.873 | 10 | −118152.24306 | 4.1128 6.5962 | −0.005 | 0.0335 |
| Our DFT code | r2scan+rvv10 | 500 | Rb4Mg4Au4Br16 | 29.806 | 10 | −118152.24519 | 4.1522 6.6188 | 0.004 | 0.0089 |
| Our DFT code | r2scan+rvv10 | 500 | Rb4Mg4Au4Br16 | 29.806 | 31 | −118152.24527 | 4.1635 6.6188 | 0.004 | 0.0089 |
| Our DFT code | r2scan (the frozen core as stored) | 500 | Rb4Mg4Au4Br16 | 29.806 | 10 | −118194.71646 | 4.1679 6.6614 | 0.768 | 0.0246 |
| Our DFT code | r2scan (the frozen core as stored) | 500 | Rb4Mg4Au4Br16 | 29.806 | 31 | −118194.71653 | 4.1787 6.6614 | 0.768 | 0.0246 |
| Our DFT code | r2scan (the frozen core as stored) | 500 | Rb4Mg4Au4Br16 | 29.806 | 31 | −118194.71653 | 4.1787 6.6614 |  |  |
| Our DFT code | hse06 (the frozen core as stored) | 500 | Rb4Mg4Au4Br16 | 29.806 | 6 | −117980.00096 | 3.7294 6.9321 |  |  |
| Our DFT code | r2scan (the frozen core as stored) | 500 | Rb4Mg4Au4Br16 | 29.806 | 16 | −118194.71654 | 4.1787 6.6614 | 0.768 | 0.0246 |
| VASP | r2scan | 330 | Rb4Mg4Au4Br16 | 29.806 | 16 | −523.99346 |  | 0.686 | 0.0903 |
| VASP | r2scan+rvv10 | 330 | Rb4Mg4Au4Br16 | 29.806 | 16 | −518.10305 |  | 0.029 | 0.0681 |
| Our DFT code | r2scan | 500 | Rb4Mg4Au4Br16 | 29.806 | 10 | −118194.71565 | 4.1717 6.6697 | 0.788 | 0.0224 |
| Our DFT code | r2scan | 500 | Rb4Mg4Au4Br16 | 29.806 | 31 | −118194.71571 | 4.1824 6.6697 | 0.788 | 0.0224 |
| Our DFT code | r2scan | 500 | Rb4Mg4Au4Br16 | 29.806 | 10 | −118194.71565 | 4.1717 6.6697 |  |  |
| Our DFT code | r2scan | 500 | Rb4Mg4Au4Br16 | 29.806 | 13 | −118194.71567 | 4.1978 6.6697 |  |  |

Its other runs
| Program | Run | Functional | Cutoff or basis | Atoms | k-mesh | Charge | Energy (eV) | Levels round the gap (eV) |
| --- | --- | --- | --- | --- | --- | --- | --- | --- |
| VASP | supercell | pbesol | 300 eV | 56 | one point |  | −176.01108 | 0.432 0.572 2.940 3.276 |
| VASP | supercell | pbesol | 300 eV | 55 | one point | -1 | −171.98254 | 0.316 0.462 2.853 3.248 |
| VASP | supercell | pbesol | 300 eV | 55 | one point | -1 | −171.83784 | 0.187 0.315 2.847 3.226 |
| VASP | supercell | pbesol | 300 eV | 55 | one point | -1 | −171.83823 | 0.171 0.319 2.840 3.223 |
| VASP | supercell | pbesol | 300 eV | 55 | one point | -1 | −171.10998 | 0.310 0.418 2.876 3.204 |
| VASP | supercell | pbesol | 300 eV | 55 | one point | -1 | −171.83774 | 0.168 0.318 2.840 3.224 |
| VASP | supercell | pbesol | 300 eV | 55 | one point | -1 | −171.07499 | 0.315 0.551 2.807 3.162 |
| VASP | supercell | pbesol | 300 eV | 55 | one point | +1 | −172.55521 | −0.396 −0.019 0.144 2.672 |
| VASP | supercell | pbesol | 300 eV | 55 | one point | +1 | −172.54750 | −0.399 −0.011 0.158 2.675 |
| VASP | supercell | pbesol | 300 eV | 55 | one point | +1 | −172.55965 | −0.394 −0.020 0.137 2.670 |
| VASP | supercell | pbesol | 300 eV | 55 | one point | +1 | −172.52947 | −0.132 0.016 2.666 3.061; −0.399 −0.377 0.092 0.244 |
| VASP | supercell | pbesol | 300 eV | 55 | one point |  | −172.38417 | 0.071 0.212 2.753 3.150; −0.330 0.191 0.335 2.780 |
| VASP | supercell | pbesol | 300 eV | 55 | one point |  | −172.38489 | 0.081 0.228 2.741 3.152; −0.331 0.202 0.352 2.768 |
| VASP | supercell | pbesol | 300 eV | 55 | one point |  | −172.38590 | 0.076 0.219 2.749 3.150; −0.329 0.196 0.342 2.776 |
| VASP | supercell | r2scan+rvv10 | 330 eV | 56 | one point |  | −1036.21666 | 0.204 0.347 3.034 3.377 |
| VASP | supercell | r2scan+rvv10 | 330 eV | 55 | one point | -1 | −985.80689 | 0.098 0.247 2.958 3.403 |
| VASP | supercell | r2scan+rvv10 | 330 eV | 55 | one point | +1 | −985.95739 | −0.645 −0.247 −0.076 2.745 |
| VASP | supercell | r2scan+rvv10 | 330 eV | 55 | one point |  | −986.03181 | −0.212 −0.048 2.830 3.254; −0.600 0.031 0.187 2.871 |
| VASP | supercell distorted for a carrier | pbesol | 300 eV | 55 | one point | -1 | −171.75082 | 0.323 0.924 2.875 3.232 |
| VASP | supercell distorted for a carrier | pbesol | 300 eV | 55 | one point | -1 | −171.77554 | 0.354 0.893 2.887 3.247 |
| VASP | supercell distorted for a carrier | pbesol | 300 eV | 55 | one point | -1 | −171.74954 | 0.329 0.920 2.885 3.230 |
| VASP | supercell distorted for a carrier | r2scan+rvv10 | 330 eV | 55 | one point | -1 | −985.57803 | 0.113 0.735 2.969 3.384 |
| VASP | supercell | pbesol | 300 eV | 55 | one point | -1 | −171.98710 | 0.319 0.463 2.845 3.245 |
| VASP | supercell | pbesol | 300 eV | 56 | one point |  | −176.00907 | 0.428 0.567 2.935 3.271 |
| VASP | supercell | hse06 | 330 eV | 55 | one point | -1 | −188.46746 | −0.394 −0.217 3.340 3.767 |
| VASP | supercell | hse06 | 330 eV | 56 | one point |  | −192.05520 | −0.290 −0.120 3.402 3.796 |
| VASP | supercell | hse06 | 330 eV | 55 | one point |  | −188.43391 | −0.836 −0.309 3.210 3.636; −1.063 −0.300 0.188 3.290 |
